# Self-consistent phonons for S7: PoGeO3

Its self-consistent runs, the preliminary ones and those for corrections included. Energies and band edges depend on the cutoff and k-points, and different programs and functionals share no zero. A gap that is reported also takes in k-points off these meshes. More runs aren't shown, and the results use them
| Program | Functional | Cutoff (eV) | Cell | Å³/atom | k-points | Energy (eV) | Band edges on its mesh (eV) | Pressure (GPa) | Largest force (eV/Å) |
| --- | --- | --- | --- | --- | --- | --- | --- | --- | --- |
| Our DFT code | r2scan+rvv10 | 500 | Ge4Po4O12 | 13.857 | 16 | −91629.72830 | 10.6922 11.6527 | −0.828 | 0.0752 |
| Our DFT code | r2scan+rvv10 | 500 | Ge12Po12O36 | 13.917 | 12 | −274886.87807 | 10.6882 11.6948 | −1.345 | 2.9396 |
| Our DFT code | r2scan+rvv10 | 500 | Ge12Po12O36 | 13.917 | 12 | −274886.96149 | 10.7048 11.6655 | 0.460 | 3.0440 |
| Our DFT code | r2scan+rvv10 | 500 | Ge12Po12O36 | 13.917 | 12 | −274887.24694 | 10.7416 11.7697 | −1.171 | 2.1115 |
| Our DFT code | r2scan+rvv10 | 500 | Ge12Po12O36 | 13.917 | 12 | −274885.30275 | 10.9369 12.0949 | 2.948 | 3.7285 |
| Our DFT code | r2scan+rvv10 | 500 | Ge12Po12O36 | 13.917 | 12 | −274887.08049 | 10.7126 11.6097 | −0.507 | 2.7966 |
| Our DFT code | r2scan+rvv10 | 500 | Ge12Po12O36 | 13.917 | 12 | −274886.62479 | 10.7108 11.6635 | 0.013 | 2.4145 |
| Our DFT code | r2scan+rvv10 | 500 | Ge12Po12O36 | 13.917 | 12 | −274887.29697 | 10.6554 11.6406 | −0.694 | 3.0370 |
| Our DFT code | r2scan+rvv10 | 500 | Ge12Po12O36 | 13.917 | 12 | −274887.49949 | 10.7154 11.6848 | −0.320 | 1.9064 |
| Our DFT code | r2scan+rvv10 | 500 | Ge12Po12O36 | 13.917 | 12 | −274887.19833 | 10.6917 11.6384 | −0.923 | 2.7311 |
| Our DFT code | r2scan+rvv10 | 500 | Ge12Po12O36 | 13.917 | 12 | −274886.69768 | 10.7065 11.7052 | −0.016 | 2.7139 |
| Our DFT code | r2scan+rvv10 | 500 | Ge12Po12O36 | 13.917 | 12 | −274886.58570 | 10.6826 11.6072 | −1.048 | 3.0224 |
| Our DFT code | r2scan+rvv10 | 500 | Ge12Po12O36 | 13.917 | 12 | −274886.97733 | 10.8029 11.6811 | −0.777 | 2.1765 |
| Our DFT code | r2scan+rvv10 | 500 | Ge12Po12O36 | 13.917 | 12 | −274887.12516 | 10.7140 11.5486 | −0.531 | 2.4841 |
| Our DFT code | r2scan+rvv10 | 500 | Ge12Po12O36 | 13.917 | 12 | −274886.68357 | 10.7251 11.7414 | 0.282 | 2.4282 |
